# A search for surface states for F1-1: BaSrHgPbO4

Its self-consistent runs, the preliminary ones and those for corrections included. Energies and band edges depend on the cutoff and k-points, and different programs and functionals share no zero. A gap that is reported also takes in k-points off these meshes
| Program | Functional | Cutoff (eV) | Cell | Å³/atom | k-points | Energy (eV) | Band edges on its mesh (eV) | Pressure (GPa) | Largest force (eV/Å) |
| --- | --- | --- | --- | --- | --- | --- | --- | --- | --- |
| Our DFT code | r2scan+rvv10 | 500 | Ba1Sr1Pb1Hg1O4 | 19.245 | 23 | −37536.49146 | 8.0213 10.6791 | −0.165 | 0.0578 |
| Our DFT code | r2scan+rvv10 | 500 | Ba1Sr1Pb1Hg1O4 | 19.245 | 80 | −37536.49150 | 8.0427 10.7243 | −0.165 | 0.0577 |
| Our DFT code | r2scan+rvv10 | 500 | Ba1Sr1Pb1Hg1O4 | 19.245 | 23 | −37536.49146 | 8.0213 10.6791 |  |  |
| Our DFT code | r2scan+rvv10 | 500 | O24Ba6Pb6Sr6Hg6 | 34.972 | 5 | −225213.81237 | 3.5306 3.5730 | −0.687 | 1.4191 |
| Our DFT code | r2scan+rvv10 | 500 | Ba1Sr1Pb1Hg1O4 | 19.245 | 41 | −37536.49146 | 8.0280 10.7513 | −0.165 | 0.0577 |
| Our DFT code | r2scan+rvv10 | 500 | O24Ba6Pb6Sr6Hg6 | 34.972 | 29 | −225213.83870 | 3.4860 3.6161 | −0.686 | 1.4106 |
| Our DFT code | r2scan+rvv10 | 500 | Ba1Sr1Pb1Hg1O4 | 19.245 | 645 | −37536.49150 | 8.0417 10.6932 | −0.165 | 0.0576 |
| Our DFT code | r2scan+rvv10 | 500 | Ba6Sr6Pb6Hg6O24 | 42.639 | 4 | −225211.32263 | 1.3639 3.7104 | −0.103 | 0.0069 |
| Our DFT code | r2scan+rvv10 | 500 | Ba6Sr6Pb6Hg6O24 | 42.639 | 6 | −225211.30823 | 1.3855 3.7110 | −0.101 | 0.0073 |
| Our DFT code | r2scan+rvv10 | 500 | Ba1Sr1Pb1Hg1O4 | 19.245 | 54 | −37536.49150 | 8.0437 10.7385 | −0.165 | 0.0577 |
| Our DFT code | r2scan+rvv10 | 500 | O12Pb3Ba3Hg3Sr3 | 33.723 | 12 | −112607.26621 | 2.9174 4.2993 | −0.627 | 1.3777 |
| Our DFT code | r2scan+rvv10 | 500 | Ba1Sr1Pb1Hg1O4 | 19.245 | 52 | −37536.49149 | 8.0374 10.6791 | −0.165 | 0.0578 |
| Our DFT code | r2scan+rvv10 | 500 | O16Hg4Ba4Sr4Pb4 | 32.521 | 10 | −150142.18925 |  | −0.393 | 1.4288 |
| Our DFT code | r2scan+rvv10 | 500 | Ba1Sr1Pb1Hg1O4 | 19.245 | 46 | −37536.49148 | 8.0202 10.7513 | −0.165 | 0.0578 |
| Our DFT code | r2scan+rvv10 | 500 | O16Hg4Ba4Sr4Pb4 | 32.521 | 53 | −150142.20580 |  | −0.389 | 1.4386 |
| Our DFT code | r2scan+rvv10 | 500 | Ba1Sr1Pb1Hg1O4 | 19.245 | 631 | −37536.49150 | 8.0424 10.6932 | −0.165 | 0.0578 |
| Our DFT code | r2scan+rvv10 | 500 | Ba9Sr9Pb9Hg9O36 | 34.841 | 4 | −337820.68669 | 2.6469 5.0416 | −0.103 | 0.2359 |
| Our DFT code | r2scan+rvv10 | 500 | Ba9Sr9Pb9Hg9O36 | 34.841 | 6 | −337820.67131 | 2.6471 5.0425 | −0.101 | 0.2357 |
| Our DFT code | r2scan+rvv10 | 500 | Ba9Sr9Pb9Hg9O36 | 34.841 | 6 | −337820.67131 | 2.6471 5.0425 | −0.101 | 0.2358 |
| Our DFT code | r2scan+rvv10 | 500 | Ba1Sr1Pb1Hg1O4 | 19.245 | 18 | −37536.49114 | 8.0279 10.6792 | −0.164 | 0.0580 |
